# Optical properties: KY6AgAuBr21, polymorph F1

The nominal charges in KY6AgAuBr21 are K +1, Y +3, Ag +1, Au +1 and Br -1.

Optical properties of KY6AgAuBr21 in polymorph F1
Structure: F1-1 (P-1), 60 atoms, standing for 91% of the weight at 300 K
That share includes any other orderings that were assigned to it
Method: independent electrons in r²SCAN+rVV10, shifted by 0.88 eV to HSE06's gap
Left out: excitons, local fields (not in the ±; a field response has them), transitions that need a phonon, spin–orbit coupling in the spectrum, bands over 24 eV up
Not converged: absorption just above the edge, and so its onset


VASP, diagonal of the static dielectric tensor before the shift (principal values and birefringence use the whole tensor)
     E(ev)        X           Y           Z
    0.000000    3.765913    3.724288    3.695855

VASP, HSE06's levels at the band edges (eV)
 k-point     1 :       0.0000    0.0000    0.0000
  band No.  band energies     occupation
    259      -0.7059      2.00000
    260      -0.6066      2.00000
    261       3.6744      0.00000
    262       3.7735      0.00000
 k-point     3 :       0.5000    0.5000    0.5000
  band No.  band energies     occupation
    259      -0.7137      2.00000
    260      -0.6143      2.00000
    261       3.5661      0.00000
    262       3.7227      0.00000

Direct transitions in r²SCAN+rVV10, with oscillator strengths f along x, y, z
lowest: 3.301 eV at (0.5, 0.5, 0.5), (Br p 49% and Ag d 43%) → (Y d 57% and Br p 16%), f = 0.0025, 0.0219, 0.0022
lowest with f ≥ 0.05: 3.688 eV at (0.5, 0.5, 0.5), (Br p 44% and Ag d 43%) → (Y d 73% and Br p 12%), f = 0.0573, 0.0003, 0.0067

First and highest prominent peaks of the mean ε₂ below 14 eV
6.18 eV: 4.44, Br p → Y d 60% and Br p → Br p 8%
8.12 eV: 5.38, Br p → Y d 52% and Br p → Br p 9%

Highest prominent peak of the loss function below 25 eV
21.3 eV: 1.69

Colour of daylight after 10 µm (CIELAB)
after the shift: L* 100, a* 0, b* 0
with no shift: L* 100, a* 0, b* 0

Values (± is the change between k-meshes, and at least the last digit)
Gap in r²SCAN+rVV10 (eV): 3.30
Gap in HSE06 (eV): 4.17 ± 0.01
Least direct gap after the shift (eV): 4.18 ± 0.01
Gap in HSE06 with r²SCAN's spin–orbit change (eV): 4.14 ± 0.01
Mean electronic permittivity after the shift: 3.46 ± 0.01
Most that the missing bands could add to it, by the sum rule: 0.09
Mean permittivity with no shift: 3.73
Mean index at 589 nm: 1.904 ± 0.001
Birefringence at 589 nm without local fields: 0.064 ± 0.001
Abbe number: 27 ± 1
Energy at which absorption first reaches 1 per µm (eV): 4.34 ± 0.01
Absorption 0.5 eV above the least direct gap (1/µm): 3.7 ± 0.4
Exciton's radius in the hydrogen model (Å): 1.1 (under the model's least radius, 8; binding: no value)

Wall time and hardware
Rough PBE steps, only to start the orbitals (for the spectrum), in VASP at 600 eV, 60 atoms of F1-1 (P-1), 4 k-points, 315 bands: 338 s on 60 CPU cores (AMD EPYC)
r²SCAN+rVV10, self-consistent (for the spectrum), in VASP at 600 eV, 60 atoms of F1-1 (P-1), 4 k-points, 315 bands: 616 s on 60 CPU cores (AMD EPYC)
r²SCAN+rVV10, dielectric function at the held density (for the spectrum), in VASP at 600 eV, 60 atoms of F1-1 (P-1), 2 k-points, 840 bands: 307 s on 60 CPU cores (AMD EPYC)
r²SCAN+rVV10, dielectric function at the held density (for the spectrum), in VASP at 600 eV, 60 atoms of F1-1 (P-1), 8 k-points, 840 bands: 1140 s on 60 CPU cores (AMD EPYC)
r²SCAN+rVV10, dipoles at single k-points at the held density (for the spectrum), in VASP at 600 eV, 60 atoms of F1-1 (P-1), 3 k-points, 360 bands: 782 s on 60 CPU cores (AMD EPYC)
Rough PBE steps, only to start the orbitals (for HSE06's gap), in VASP at 500 eV, 60 atoms of F1-1 (P-1), 2 k-points, 316 bands: 287 s on 16 CPU cores (AMD EPYC)
r²SCAN, self-consistent (for HSE06's gap), in VASP at 500 eV, 60 atoms of F1-1 (P-1), 2 k-points, 316 bands: 379 s on 16 CPU cores (AMD EPYC)
r²SCAN, continued with the band edges' points (for HSE06's gap), in VASP at 500 eV, 60 atoms of F1-1 (P-1), 3 k-points, 316 bands: 561 s on 16 CPU cores (AMD EPYC)
HSE06, self-consistent from converged r²SCAN orbitals (for HSE06's gap), in VASP at 500 eV, 60 atoms of F1-1 (P-1), 3 k-points, 320 bands: 2819 s on 16 CPU cores (AMD EPYC)
Rough PBE steps, only to start the orbitals (for the error bar of HSE06's gap), in VASP at 500 eV, 60 atoms of F1-1 (P-1), 1 k-point, 316 bands: 117 s on 16 CPU cores (AMD EPYC)
r²SCAN, self-consistent (for the error bar of HSE06's gap), in VASP at 500 eV, 60 atoms of F1-1 (P-1), 1 k-point, 316 bands: 160 s on 16 CPU cores (AMD EPYC)
r²SCAN, continued with the band edges' points (for the error bar of HSE06's gap), in VASP at 500 eV, 60 atoms of F1-1 (P-1), 2 k-points, 316 bands: 282 s on 16 CPU cores (AMD EPYC)
HSE06, self-consistent from converged r²SCAN orbitals (for the error bar of HSE06's gap), in VASP at 500 eV, 60 atoms of F1-1 (P-1), 2 k-points, 320 bands: 854 s on 16 CPU cores (AMD EPYC)
Rough PBE steps, only to start the orbitals (for the spin–orbit change), in VASP at 500 eV, 60 atoms of F1-1 (P-1), 1 k-point, 316 bands: 171 s on 16 CPU cores (Intel(R) Xeon(R) Processor)
r²SCAN, self-consistent (for the spin–orbit change), in VASP at 500 eV, 60 atoms of F1-1 (P-1), 1 k-point, 316 bands: 227 s on 16 CPU cores (Intel(R) Xeon(R) Processor)
r²SCAN, continued with the band edges' points (for the spin–orbit change), in VASP at 500 eV, 60 atoms of F1-1 (P-1), 2 k-points, 316 bands: 416 s on 16 CPU cores (Intel(R) Xeon(R) Processor)
Rough PBE steps, only to start the orbitals of spinors (for the spin–orbit change), in VASP at 500 eV, 60 atoms of F1-1 (P-1), 1 k-point, 628 bands: 728 s on 16 CPU cores (Intel(R) Xeon(R) Processor)
r²SCAN with spin–orbit coupling, self-consistent (for the spin–orbit change), in VASP at 500 eV, 60 atoms of F1-1 (P-1), 1 k-point, 628 bands: 1758 s on 16 CPU cores (Intel(R) Xeon(R) Processor)
r²SCAN with spin–orbit coupling, continued with the band edges' points (for the spin–orbit change), in VASP at 500 eV, 60 atoms of F1-1 (P-1), 2 k-points, 628 bands: 1996 s on 16 CPU cores (Intel(R) Xeon(R) Processor)

Further known sources of error: the limited number of empty bands.
